# Thermal conductivity of the lattice: Ga2Sb5F21, polymorph S3

The DFT runs are in VASP (r²SCAN+rVV10).

The nominal charges in Ga2Sb5F21 are Ga +3, Sb +3 and F -1.

Thermal conductivity of the lattice of polymorph S3, from three-phonon and isotope scattering in the learned potential (phono3py, relaxation times, with the terms between branches)
| T (K) | Mean over directions (W/(m K)) | Share from coherence between branches |
| --- | --- | --- |
| 100 | 1.84 | 12% |
| 200 | 1.27 | 34% |
| 300 | 1.13 | 49% |
| 600 | 1.00 | 71% |
| 900 | 0.972 | 80% |

At 300 K, in W/(m K)
| Mean | Error bar | Along a | Along b | Along c | Mean with 30 nm grains |
| --- | --- | --- | --- | --- | --- |
| 1.1 | ±0.6 | 0.816 | 1.30 | 1.29 | 0.942 |

Sources of the error bar of S3, added in quadrature
| Source | Arithmetic | Change (W/(m K)) |
| --- | --- | --- |
| Mesh, carried on to an endless one | (1.128 − 0.923)/(∛(216/84) − 1) | 0.554 |
| Range of the constants | 0.909 − 0.923 | −0.014 |
| The potential against DFT, in the particle part | 0.572 × (0.97²/0.97^3.5 − 1) | 0.027 |
| The potential against DFT, in the coherence | 0.556 × (1/√0.97 − 1) | 0.009 |

Diffusivity κ/C and effusivity √(κC) of S3, from the mean conductivity and the harmonic heat capacity
| T (K) | κ (W/(m K)) | C (MJ/(m³ K)) | Diffusivity (mm²/s) | Effusivity (W √s/(m² K)) |
| --- | --- | --- | --- | --- |
| 100 | 1.84 | 1.24 | 1.48 | 1510 |
| 300 | 1.13 | 2.32 | 0.486 | 1620 |
| 600 | 1.00 | 2.63 | 0.383 | 1620 |

The modes of S3 at 300 K, with medians weighted by the heat carried as particles
| Median frequency (THz) | Speed (km/s) | Lifetime (ps) | Mean free path (nm) |
| --- | --- | --- | --- |
| 0.3 | 4.93 | 2.3 | 9.8 |

Anharmonicity of S3
| T (K) | Width ÷ frequency, capped at 100%, mean by heat capacity | Heat capacity in overdamped modes | Anharmonic share of the rms force |
| --- | --- | --- | --- |
| 100 | 2.3% | 0.0% | 21% |
| 300 | 6.4% | 0.0% | 35% |
| 600 | 12.3% | 0.0% | 46% |

The potential's forces over r²SCAN+rVV10's, in a shaken cell of S3
| Part | Ratio | Rms miss |
| --- | --- | --- |
| Harmonic | 0.97 | 4% |
| Anharmonic | 0.97 | 3% |

Limits and warnings
The bar is the mean's alone, and covers the mesh and the range of the third-order constants, and the potential's difference from DFT. It doesn't cover the harmonic supercell's size, four-phonon scattering, the shift of frequencies with temperature or defects, which may matter more.
In S3 a coarser mesh changes the value at 300 K by −18%, so it isn't converged to better than that.
In S3 a single mode and its images carry 23% of the particle part, which a finer mesh may change.
With the force constants interpolated between the supercell's own wave vectors, S3 has imaginary modes down to 0.67i THz, which are left out of any sum that meets them. At q = (0, −1/5, 0) in the conventional cell's reciprocal axes, interpolation gives 0.67i THz, and a supercell that holds that wave vector gives 0.38 THz. So that mode is an artefact of the interpolation. False softness tends to overstate the atoms' thermal motion, and makes other values that hang on the lowest modes less sure.
In S3 46% of the rms force at 600 K isn't harmonic, so its values at that temperature and above are rough.
No separate long-range electric term is added to the phonons, so the splitting of longitudinal from transverse optical modes is missing at Γ and rough near it.
The values are for a perfect crystal, and assume that the phase survives at each temperature.

Wall time and hardware
The test of anharmonicity, the third-order constants and phono3py's three runs, in the learned potential, for S3 (28 atoms in the cell): 800 s on one H100 and 20 CPU cores, both shared with up to five other calculations.
Three self-consistent points with forces in r²SCAN+rVV10 (VASP, without symmetry), for S3 (28 atoms in the cell): 13 min on 60 CPU cores.






Further known sources of error: the Lorentzian lines, which overstate the terms between branches.